# Carrier masses: Mn2NiHgO6, polymorph F1

The nominal charges in Mn2NiHgO6 are Mn +4, Ni +2, Hg +2 and O -2.

Band edges (VASP, r²SCAN+U without spin–orbit coupling; interpolated by BoltzTraP2)
| State | Share that it stands for at 300 K | k-points | Valence top (eV) | Conduction bottom (eV) | Gap (eV) | Fit's miss at held-out points (meV) |
| --- | --- | --- | --- | --- | --- | --- |
| F1-1 | 1.00 | 383 | 4.626 | 6.158 | 1.532 | 1.5 |

Spins
U − J is 1.8 eV on Mn d, as fixed by matching HSE06's moment in this compound; 3.2 eV on Ni d, as fixed by matching HSE06's moment in this compound. The moments were started opposed, as in the lowest of the calculated orders, and the cell ended with 12.0 μB. That state is kept at every temperature. That parts the two spins' edges by 70 meV for holes and 644 meV for electrons. Once heat disorders the moments both spins would count alike, which can double a band's effective density of states and add up to (k/e) ln 2 to the size of its Seebeck coefficient.

Effective masses at 300 K and a net doping of 10¹⁷ per cm³, in mₑ (BoltzTraP2; the conductivity mass is the harmonic mean of three perpendicular axes; k and [u v w], a lattice direction within 8°, refer to the cell that was run, which may be oblique and unlike the conventional one, and directions in round brackets are Cartesian in its frame; ± is the largest change with a tenth of the k-points left out)
| State | Carriers | Edge at k | Valleys there, with spin | Band's width (eV) | Conductivity mass | Lightest | Heaviest | Density-of-states mass |
| --- | --- | --- | --- | --- | --- | --- | --- | --- |
| F1-1 | holes | (0, 0, 0) | 1 | 0.35 | 4.90 ± 0.01 | 2.0 along [0 1 0] | 24 along (0.03, 0.05, 1.00) | 5.5 |
| F1-1 | electrons | (0.369, 0.458, 0.292) | 2 | 0.68 | 1.16 ± 0.01 | 0.79 along (0.21, 0.96, 0.20) | 1.8 along (−0.61, −0.03, 0.79) | 1.2 |

The undoped crystal, with the gap for atoms at rest as these bands have it
| State | T (K) | Gap (eV) | N_c (per cm³) | N_v (per cm³) | Carriers of each kind (per cm³) |
| --- | --- | --- | --- | --- | --- |
| F1-1 | 300 | 1.53 | 3.1×10¹⁹ | 3.3×10²⁰ | 1.4×10⁷ |
| F1-1 | 600 | 1.53 | 9.5×10¹⁹ | 9.7×10²⁰ | 1.1×10¹⁴ |
| F1-1 | 900 | 1.53 | 1.9×10²⁰ | 1.9×10²¹ | 3.0×10¹⁶ |

The doped crystal at 300 K with one time between collisions (none for a conductivity mass over 3, and no Hall factor across an axis with such a mass)
| State | Carriers | Hall factor at 10¹⁷, for a field along the lightest, middle and heaviest axes |
| --- | --- | --- |
| F1-1 | electrons | 0.97, 1.01, 0.99 |

No mobility from the Boltzmann equation
For holes and electrons: Moments that heat has disordered would scatter the carriers and change their bands, which this calculation leaves out.

The open shells' filling is the one in which this run settled, from one start. If another filling lies lower, the gap could differ, and the masses by far more than their error bars.

Wall time and hardware
VASP, r²SCAN+U, the density and the bands at 383 k-points, with their fit; 20 atoms; 7708 s on 16 CPUs (Intel Xeon @ 2.80GHz)
BoltzTraP2, four fits of the bands with their transport sums; 20 atoms; 27 s on 4 CPUs (AMD EPYC)
BoltzTraP2, one fit with the sums for the Hall factor; 20 atoms; 43 s on 16 CPUs (AMD EPYC)
